# A search for the first reaction for F1-1: KRb3Ca6Au2F18

Its self-consistent runs, the preliminary ones and those for corrections included. Energies and band edges depend on the cutoff and k-points, and different programs and functionals share no zero
| Program | Functional | Cutoff (eV) | Cell | Å³/atom | k-points | Energy (eV) | Pressure (GPa) | Largest force (eV/Å) |
| --- | --- | --- | --- | --- | --- | --- | --- | --- |
| VASP | r2scan+rvv10 (spin) | 500 | Ca1F2 | 13.533 | 10 | −30.16720 |  | 0.0000 |
| VASP | r2scan+rvv10 | 600 | Ca1F2 | 13.219 | 8 | −30.17696 | 0.033 | 0.0000 |
| VASP | r2scan+rvv10 | 600 | Ca1F2 | 13.219 | 29 | −30.17706 | 0.017 | 0.0000 |
| VASP | r2scan+rvv10 (spin) | 500 | K1F1 | 18.802 | 10 | −16.90107 |  | 0.0000 |
| VASP | r2scan+rvv10 | 600 | K1F1 | 18.371 | 10 | −16.90203 | 0.036 | 0.0000 |
| VASP | r2scan+rvv10 | 600 | K1F1 | 18.371 | 29 | −16.90196 | 0.000 | 0.0000 |
| VASP | r2scan+rvv10 (spin) | 500 | K2Au2F8 | 16.993 | 6 | −161.17452 |  | 0.0229 |
| VASP | r2scan+rvv10 | 600 | K2Au2F8 | 16.448 | 5 | −161.18798 | 0.047 | 0.0065 |
| VASP | r2scan+rvv10 | 600 | K2Au2F8 | 16.448 | 18 | −161.18787 | 0.052 | 0.0057 |
| VASP | r2scan+rvv10 (spin) | 500 | Rb1Ca1F3 | 17.588 | 8 | −54.77067 |  | 0.0000 |
| VASP | r2scan+rvv10 | 600 | Rb1Ca1F3 | 17.333 | 6 | −54.78184 | −0.008 | 0.0000 |
| VASP | r2scan+rvv10 | 600 | Rb1Ca1F3 | 17.333 | 19 | −54.78236 | −0.062 | 0.0000 |
| VASP | r2scan+rvv10 (spin) | 500 | Rb4Ca4F12 | 17.568 | 8 | −219.20871 |  | 0.0180 |
| VASP | r2scan+rvv10 | 600 | Rb4Ca4F12 | 17.202 | 5 | −219.17446 | −0.019 | 0.0074 |
| VASP | r2scan+rvv10 | 600 | Rb4Ca4F12 | 17.202 | 20 | −219.17476 | −0.026 | 0.0067 |
| VASP | r2scan+rvv10 (spin) | 500 | Ge16Au8 | 19.520 | 8 | −608.44357 |  | 0.2581 |
| VASP | r2scan+rvv10 | 600 | Ge16Au8 | 19.118 | 8 | −608.72415 | −0.069 | 0.0164 |
| VASP | r2scan+rvv10 (spin) | 500 | Ge16Au8 | 19.118 | 18 | −608.67735 |  | 0.0639 |
| VASP | r2scan+rvv10 | 500 | Ge16Au8 | 19.118 | 18 | −608.67734 |  | 0.0640 |
| VASP | r2scan+rvv10 | 600 | Ge16Au8 | 19.118 | 27 | −608.70930 | −0.313 | 0.0800 |
| VASP | r2scan+rvv10 (spin) | 500 | Rb2Ge1F6 | 15.584 | 12 | −89.43037 |  | 0.0688 |
| VASP | r2scan+rvv10 | 600 | Rb2Ge1F6 | 15.122 | 10 | −89.42251 | 0.047 | 0.0052 |
| VASP | r2scan+rvv10 | 600 | Rb2Ge1F6 | 15.122 | 26 | −89.42326 | 0.029 | 0.0053 |
